# A search for the voltage window for F1-1: Sr2CdSi6Pb3O18

Its self-consistent runs, the preliminary ones and those for corrections included. Energies and band edges depend on the cutoff and k-points, and different programs and functionals share no zero
| Program | Functional | Cutoff (eV) | Cell | Å³/atom | k-points | Energy (eV) | Pressure (GPa) | Largest force (eV/Å) |
| --- | --- | --- | --- | --- | --- | --- | --- | --- |
| VASP | r2scan+rvv10 (spin) | 500 | Cd12Si12O36 | 12.807 | 5 | −692.58253 |  | 0.1661 |
| VASP | r2scan+rvv10 | 600 | Cd12Si12O36 | 12.590 | 4 | −692.69204 | 0.009 | 0.0105 |
| VASP | r2scan+rvv10 | 600 | Cd12Si12O36 | 12.590 | 13 | −692.69547 | 0.006 | 0.0107 |
| VASP | r2scan+rvv10 (spin) | 500 | Si12Pb12O36 | 15.133 | 4 | −1122.52062 |  | 0.1347 |
| VASP | r2scan+rvv10 | 600 | Si12Pb12O36 | 14.601 | 4 | −1122.73756 | 0.036 | 0.0083 |
| VASP | r2scan+rvv10 | 600 | Si12Pb12O36 | 14.601 | 13 | −1122.73753 | 0.019 | 0.0084 |
| VASP | r2scan+rvv10 (spin) | 500 | Sr4Si6Pb2O18 | 14.524 | 10 | −435.36730 |  | 0.1263 |
| VASP | r2scan+rvv10 | 600 | Sr4Si6Pb2O18 | 14.232 | 7 | −435.44160 | −0.001 | 0.0368 |
| VASP | r2scan+rvv10 | 600 | Sr4Si6Pb2O18 | 14.232 | 31 | −435.44196 | −0.001 | 0.0361 |
| VASP | r2scan+rvv10 (spin) | 500 | Si3O6 | 12.652 | 13 | −88.07432 |  | 0.0494 |
| VASP | r2scan+rvv10 | 600 | Si3O6 | 12.206 | 7 | −88.09408 | −0.076 | 0.0245 |
| VASP | r2scan+rvv10 | 600 | Si3O6 | 12.206 | 27 | −88.09413 | −0.072 | 0.0242 |
| VASP | r2scan+rvv10 (spin) | 500 | Cd4Si2O8 | 12.516 | 12 | −172.08434 |  | 0.0342 |
| VASP | r2scan+rvv10 | 600 | Cd4Si2O8 | 12.367 | 7 | −172.08360 | −0.014 | 0.0039 |
| VASP | r2scan+rvv10 | 600 | Cd4Si2O8 | 12.367 | 28 | −172.09028 | −0.012 | 0.0046 |
| VASP | r2scan+rvv10 (spin) | 500 | Sr6Si6O18 | 14.964 | 6 | −372.47990 |  | 0.1461 |
| VASP | r2scan+rvv10 | 600 | Sr6Si6O18 | 14.727 | 6 | −372.52200 | −0.017 | 0.0050 |
| VASP | r2scan+rvv10 | 600 | Sr6Si6O18 | 14.727 | 20 | −372.52221 | −0.023 | 0.0053 |
| VASP | r2scan+rvv10 (spin) | 500 | Cd2Si12Pb16O42 | 15.935 | 4 | −1435.55607 |  | 0.1085 |
| VASP | r2scan+rvv10 | 600 | Cd2Si12Pb16O42 | 14.892 | 2 | −1436.61924 | −0.055 | 0.0249 |
| VASP | r2scan+rvv10 | 600 | Cd2Si12Pb16O42 | 14.892 | 5 | −1436.62429 | −0.106 | 0.0243 |
| VASP | r2scan+rvv10 (spin) | 500 | Li4Si2O6 | 9.710 | 14 | −101.38569 |  | 0.0599 |
| VASP | r2scan+rvv10 | 600 | Li4Si2O6 | 9.658 | 12 | −101.41079 | −0.004 | 0.0099 |
| VASP | r2scan+rvv10 | 600 | Li4Si2O6 | 9.658 | 42 | −101.41101 | −0.007 | 0.0099 |
| VASP | r2scan+rvv10 (spin) | 500 | Li4Si4O10 | 11.253 | 8 | −160.07891 |  | 0.1034 |
| VASP | r2scan+rvv10 | 600 | Li4Si4O10 | 11.161 | 8 | −160.11048 | −0.027 | 0.0118 |
| VASP | r2scan+rvv10 | 600 | Li4Si4O10 | 11.161 | 27 | −160.11192 | −0.019 | 0.0107 |
| VASP | r2scan+rvv10 (spin) | 500 | Li8Si12O28 | 12.027 | 6 | −437.36615 |  | 0.1235 |
| VASP | r2scan+rvv10 | 600 | Li8Si12O28 | 11.814 | 5 | −437.50329 | 0.041 | 0.0250 |
| VASP | r2scan+rvv10 | 600 | Li8Si12O28 | 11.814 | 15 | −437.50395 | −0.034 | 0.0248 |
| VASP | r2scan+rvv10 (spin) | 500 | Li8Cd4Si4O16 | 11.025 | 8 | −315.93877 |  | 0.0534 |
| VASP | r2scan+rvv10 | 600 | Li8Cd4Si4O16 | 10.904 | 6 | −315.98174 | 0.037 | 0.0190 |
| VASP | r2scan+rvv10 | 600 | Li8Cd4Si4O16 | 10.904 | 20 | −315.98577 | 0.021 | 0.0193 |
